# Carrier masses: KV12Ag2Au9O36, polymorph S374

The nominal charges in KV12Ag2Au9O36 are K +1, V +5, Ag +1, Au +1 and O -2.

Band edges (VASP, r²SCAN without spin–orbit coupling; interpolated by BoltzTraP2)
| State | Share that it stands for at 300 K | k-points | Valence top (eV) | Conduction bottom (eV) | Gap (eV) | Fit's miss at held-out points (meV) |
| --- | --- | --- | --- | --- | --- | --- |
| S374 | 1.00 | 83 | 3.119 | 4.315 | 1.196 | 1.2 |

Effective masses at 300 K and a net doping of 10¹⁷ per cm³, in mₑ (BoltzTraP2; the conductivity mass is the harmonic mean of three perpendicular axes; k and [u v w], a lattice direction within 8°, refer to the cell that was run, which may be oblique and unlike the conventional one, and directions in round brackets are Cartesian in its frame; ± is the largest change with a tenth of the k-points left out)
| State | Carriers | Edge's character in the run that relaxed the cell | Edge at k | Valleys there, with spin | Band's width (eV) | Conductivity mass | Lightest | Heaviest | Density-of-states mass |
| --- | --- | --- | --- | --- | --- | --- | --- | --- | --- |
| S374 | holes | Au d 60%, O p 15%, V d 14% | (0, 0.5, 0) | 2 | 0.12 | 7.98 ± 0.16 | 5.4 along (0.95, −0.23, 0.23) | 19 along [−1 2 2] | 5.6 |
| S374 | electrons | V d 73%, O p 14% | (0, 0.167, −0.25), in a valley that is flat to 12 meV as far as (0, 0, 0.5) | 2 | 0.08 | 13.7 ± 0.2 | 8.1 along [−1 1 0] | 23 along (0.74, 0.37, −0.57) | 8.3 |

The undoped crystal, with the gap for atoms at rest widened by 1.03 eV, as the dielectric-dependent hybrid of r²SCAN widens it
| State | T (K) | Gap (eV) | N_c (per cm³) | N_v (per cm³) | Carriers of each kind (per cm³) |
| --- | --- | --- | --- | --- | --- |
| S374 | 300 | 2.22 | 6.0×10²⁰ | 3.3×10²⁰ | 95 |
| S374 | 600 | 2.22 | 1.2×10²¹ | 7.8×10²⁰ | 4.5×10¹¹ |
| S374 | 900 | 2.22 | 1.8×10²¹ | 1.1×10²¹ | 8.4×10¹⁴ |

No mobility from the Boltzmann equation
For holes: The holes' conductivity mass is over 3 electron masses, so they would go only about an atomic spacing between collisions, and band transport doesn't describe them.
For electrons: The electrons' conductivity mass is over 3 electron masses, so they would go only about an atomic spacing between collisions, and band transport doesn't describe them.

Wall time and hardware
VASP, r²SCAN, the density and the bands at 83 k-points, with their fit; 60 atoms; 11729 s on 60 CPUs (Intel Xeon)
BoltzTraP2, four fits of the bands with their transport sums; 60 atoms; 18 s on 4 CPUs (AMD EPYC)
BoltzTraP2, one fit with the sums for the Hall factor; 60 atoms; 10 s on 16 CPUs (AMD EPYC)
